# A pull to the peak of the stress for F1-1: Si3Ge3C10Se2S2N20F20

Its self-consistent runs, the preliminary ones and those for corrections included. Energies and band edges depend on the cutoff and k-points, and different programs and functionals share no zero. A gap that is reported also takes in k-points off these meshes
| Program | Functional | Cutoff (eV) | Cell | Å³/atom | k-points | Energy (eV) | Band edges on its mesh (eV) | Pressure (GPa) | Largest force (eV/Å) |
| --- | --- | --- | --- | --- | --- | --- | --- | --- | --- |
| Our DFT code | r2scan+rvv10 | 500 | Ge3Si3C10N20Se2S2F20 | 16.833 | 13 | −53987.67008 | 1.9780 2.6171 | 0.000 | 0.0012 |
| Our DFT code | r2scan+rvv10 | 500 | Ge3Si3C10N20Se2S2F20 | 16.833 | 26 | −53987.67080 | 1.9792 2.6168 | −0.000 | 0.0039 |
| Our DFT code | r2scan+rvv10 | 500 | Ge3Si3C10N20Se2S2F20 | 16.907 | 21 | −53987.66853 | 1.9603 2.5793 | 0.029 | 0.0019 |
| Our DFT code | r2scan+rvv10 | 500 | Ge3Si3C10N20Se2S2F20 | 17.076 | 21 | −53987.65650 | 1.8157 2.5121 | −0.231 | 0.0017 |
| Our DFT code | r2scan+rvv10 | 500 | Ge3Si3C10N20Se2S2F20 | 17.076 | 21 | −53987.66506 | 1.8892 2.5057 | −0.043 | 0.0012 |
| Our DFT code | r2scan+rvv10 | 500 | Ge3Si3C10N20Se2S2F20 | 16.906 | 21 | −53987.66673 | 1.9507 2.5742 | −0.012 | 0.0015 |
| Our DFT code | r2scan+rvv10 | 500 | Ge3Si3C10N20Se2S2F20 | 16.906 | 21 | −53987.66673 | 1.9548 2.5774 | 0.027 | 0.0013 |
| Our DFT code | r2scan+rvv10 | 500 | Ge3Si3C10N20Se2S2F20 | 16.906 | 21 | −53987.66581 | 1.9665 2.5806 | 0.047 | 0.0013 |
| Our DFT code | r2scan+rvv10 | 500 | Ge3Si3C10N20Se2S2F20 | 16.897 | 21 | −53987.66978 | 1.9451 2.5870 | −0.011 | 0.0017 |
| Our DFT code | r2scan+rvv10 | 500 | Ge3Si3C10N20Se2S2F20 | 17.076 | 21 | −53987.65021 | 1.8559 2.4973 | −0.044 | 0.0016 |
| Our DFT code | r2scan+rvv10 | 500 | Ge3Si3C10N20Se2S2F20 | 17.125 | 21 | −53987.65090 | 1.8399 2.4743 | −0.060 | 0.0015 |
| Our DFT code | r2scan+rvv10 | 500 | Ge3Si3C10N20Se2S2F20 | 17.405 | 21 | −53987.58865 | 1.6995 2.3511 | −0.097 | 0.0021 |
| Our DFT code | r2scan+rvv10 | 500 | Ge3Si3C10N20Se2S2F20 | 17.423 | 21 | −53987.58926 | 1.6927 2.3460 | −0.109 | 0.0013 |
| Our DFT code | r2scan+rvv10 | 500 | Ge3Si3C10N20Se2S2F20 | 17.694 | 21 | −53987.49387 | 1.5732 2.2294 | −0.114 | 0.0014 |
| Our DFT code | r2scan+rvv10 | 500 | Ge3Si3C10N20Se2S2F20 | 17.810 | 21 | −53987.49624 | 1.5330 2.1824 | −0.151 | 0.0015 |
| Our DFT code | r2scan+rvv10 | 500 | Ge3Si3C10N20Se2S2F20 | 18.177 | 21 | −53987.47373 | 1.4080 2.0064 | −0.203 | 0.0007 |
| Our DFT code | r2scan+rvv10 | 500 | Ge3Si3C10N20Se2S2F20 | 18.010 | 21 | −53987.48282 | 1.4639 2.0875 | −0.177 | 0.0008 |
| Our DFT code | r2scan+rvv10 | 500 | Ge3Si3C10N20Se2S2F20 | 17.888 | 21 | −53987.48626 | 1.5111 2.1608 | −0.152 | 0.0009 |
| Our DFT code | r2scan+rvv10 | 500 | Ge3Si3C10N20Se2S2F20 | 17.879 | 21 | −53987.48649 | 1.5170 2.1698 | −0.153 | 0.0013 |
| Our DFT code | r2scan+rvv10 | 500 | Ge3Si3C10N20Se2S2F20 | 17.894 | 21 | −53987.42503 | 1.4727 2.2414 | −0.107 | 0.0003 |
| Our DFT code | r2scan+rvv10 | 500 | Ge3Si3C10N20Se2S2F20 | 17.678 | 21 | −53987.44859 | 1.5304 2.3212 | −0.112 | 0.0004 |
| Our DFT code | r2scan+rvv10 | 500 | Ge3Si3C10N20Se2S2F20 | 17.344 | 21 | −53987.45019 | 1.6205 2.4437 | −0.108 | 0.0015 |
| Our DFT code | r2scan+rvv10 | 500 | Ge3Si3C10N20Se2S2F20 | 17.420 | 21 | −53987.45989 | 1.6125 2.4246 | −0.079 | 0.0015 |
| Our DFT code | r2scan+rvv10 | 500 | Ge3Si3C10N20Se2S2F20 | 17.441 | 21 | −53987.45997 | 1.6020 2.4124 | −0.089 | 0.0014 |
| Our DFT code | r2scan+rvv10 | 500 | Ge3Si3C10N20Se2S2F20 | 17.420 | 21 | −53987.46006 | 1.6100 2.4221 | −0.083 | 0.0012 |
| Our DFT code | r2scan+rvv10 | 500 | Ge3Si3C10N20Se2S2F20 | 17.851 | 21 | −53987.53160 | 1.5310 2.1512 | −0.178 | 0.0005 |
| Our DFT code | r2scan+rvv10 | 500 | Ge3Si3C10N20Se2S2F20 | 17.757 | 21 | −53987.53572 | 1.5689 2.2032 | −0.160 | 0.0017 |
| Our DFT code | r2scan+rvv10 | 500 | Ge3Si3C10N20Se2S2F20 | 17.668 | 21 | −53987.53846 | 1.6085 2.2635 | −0.150 | 0.0009 |
| Our DFT code | r2scan+rvv10 | 500 | Ge3Si3C10N20Se2S2F20 | 17.536 | 21 | −53987.54066 | 1.6614 2.3505 | −0.133 | 0.0008 |
| Our DFT code | r2scan+rvv10 | 500 | Ge3Si3C10N20Se2S2F20 | 17.611 | 21 | −53987.54074 | 1.6328 2.3079 | −0.152 | 0.0012 |
| Our DFT code | r2scan+rvv10 | 500 | Ge3Si3C10N20Se2S2F20 | 17.592 | 21 | −53987.54116 | 1.6402 2.3215 | −0.150 | 0.0012 |
| Our DFT code | r2scan+rvv10 | 500 | Ge3Si3C10N20Se2S2F20 | 17.893 | 21 | −53987.46136 | 1.4807 2.1997 | −0.095 | 0.0004 |
| Our DFT code | r2scan+rvv10 | 500 | Ge3Si3C10N20Se2S2F20 | 17.882 | 21 | −53987.47586 | 1.4550 2.1650 | −0.143 | 0.0018 |
| Our DFT code | r2scan+rvv10 | 500 | Ge3Si3C10N20Se2S2F20 | 17.676 | 21 | −53987.48072 | 1.5219 2.2708 | −0.117 | 0.0009 |
| Our DFT code | r2scan+rvv10 | 500 | Ge3Si3C10N20Se2S2F20 | 17.547 | 21 | −53987.48227 | 1.5687 2.3418 | −0.099 | 0.0020 |
| Our DFT code | r2scan+rvv10 | 500 | Ge3Si3C10N20Se2S2F20 | 17.345 | 21 | −53987.48377 | 1.6469 2.4560 | −0.071 | 0.0006 |
| Our DFT code | r2scan+rvv10 | 500 | Ge3Si3C10N20Se2S2F20 | 17.384 | 21 | −53987.48437 | 1.6316 2.4382 | −0.080 | 0.0012 |
| Our DFT code | r2scan+rvv10 | 500 | Ge3Si3C10N20Se2S2F20 | 17.320 | 21 | −53987.48513 | 1.6586 2.4715 | −0.066 | 0.0022 |
| Our DFT code | r2scan+rvv10 | 500 | Ge3Si3C10N20Se2S2F20 | 17.370 | 21 | −53987.48515 | 1.6397 2.4479 | −0.077 | 0.0021 |
| Our DFT code | r2scan+rvv10 | 500 | Ge3Si3C10N20Se2S2F20 | 17.737 | 21 | −53987.51349 | 1.5786 2.2490 | −0.158 | 0.0008 |
| Our DFT code | r2scan+rvv10 | 500 | Ge3Si3C10N20Se2S2F20 | 17.709 | 21 | −53987.51418 | 1.5905 2.2704 | −0.158 | 0.0017 |
| Our DFT code | r2scan+rvv10 | 500 | Ge3Si3C10N20Se2S2F20 | 17.370 | 21 | −53987.54396 | 1.7359 2.4544 | −0.022 | 0.0003 |
| Our DFT code | r2scan+rvv10 | 500 | Ge3Si3C10N20Se2S2F20 | 17.650 | 21 | −53987.56710 | 1.6435 2.2669 | −0.150 | 0.0003 |
| Our DFT code | r2scan+rvv10 | 500 | Ge3Si3C10N20Se2S2F20 | 17.511 | 21 | −53987.58992 | 1.6983 2.3440 | −0.123 | 0.0003 |
| Our DFT code | r2scan+rvv10 | 500 | Ge3Si3C10N20Se2S2F20 | 17.362 | 21 | −53987.59737 | 1.7427 2.3966 | −0.079 | 0.0026 |
| Our DFT code | r2scan+rvv10 | 500 | Ge3Si3C10N20Se2S2F20 | 17.416 | 21 | −53987.59875 | 1.7224 2.3722 | −0.108 | 0.0018 |
| Our DFT code | r2scan+rvv10 | 500 | Ge3Si3C10N20Se2S2F20 | 17.445 | 21 | −53987.59997 | 1.7098 2.3629 | −0.119 | 0.0014 |
| Our DFT code | r2scan+rvv10 | 500 | Ge3Si3C10N20Se2S2F20 | 17.448 | 21 | −53987.60230 | 1.7052 2.3586 | −0.119 | 0.0016 |
| Our DFT code | r2scan+rvv10 | 500 | Ge3Si3C10N20Se2S2F20 | 17.431 | 21 | −53987.61006 | 1.7081 2.3618 | −0.125 | 0.0004 |
| Our DFT code | r2scan+rvv10 | 500 | Ge3Si3C10N20Se2S2F20 | 17.371 | 21 | −53987.61137 | 1.7358 2.3915 | −0.107 | 0.0004 |
| Our DFT code | r2scan+rvv10 | 500 | Ge3Si3C10N20Se2S2F20 | 17.232 | 21 | −53987.61236 | 1.7933 2.4566 | −0.072 | 0.0004 |
| Our DFT code | r2scan+rvv10 | 500 | Ge3Si3C10N20Se2S2F20 | 17.262 | 21 | −53987.61168 | 1.7786 2.4400 | −0.074 | 0.0018 |
| Our DFT code | r2scan+rvv10 | 500 | Ge3Si3C10N20Se2S2F20 | 18.019 | 21 | −53987.47633 | 1.4398 2.1157 | −0.131 | 0.0004 |
| Our DFT code | r2scan+rvv10 | 500 | Ge3Si3C10N20Se2S2F20 | 17.775 | 21 | −53987.49282 | 1.5068 2.2290 | −0.122 | 0.0014 |
| Our DFT code | r2scan+rvv10 | 500 | Ge3Si3C10N20Se2S2F20 | 17.556 | 21 | −53987.49691 | 1.5677 2.3198 | −0.102 | 0.0017 |
| Our DFT code | r2scan+rvv10 | 500 | Ge3Si3C10N20Se2S2F20 | 17.545 | 21 | −53987.49763 | 1.5772 2.3333 | −0.094 | 0.0010 |
| Our DFT code | r2scan+rvv10 | 500 | Ge3Si3C10N20Se2S2F20 | 17.526 | 21 | −53987.49779 | 1.5855 2.3467 | −0.093 | 0.0009 |
| Our DFT code | r2scan+rvv10 | 500 | Ge3Si3C10N20Se2S2F20 | 17.471 | 21 | −53987.49805 | 1.6060 2.3791 | −0.087 | 0.0011 |
| Our DFT code | r2scan+rvv10 | 500 | Ge3Si3C10N20Se2S2F20 | 17.488 | 21 | −53987.49811 | 1.5987 2.3683 | −0.091 | 0.0018 |
